# A search for the first reaction for F2-1: TiSi3PbSe9

Its self-consistent runs, the preliminary ones and those for corrections included. Energies and band edges depend on the cutoff and k-points, and different programs and functionals share no zero
| Program | Functional | Cutoff (eV) | Cell | Å³/atom | k-points | Energy (eV) | Pressure (GPa) | Largest force (eV/Å) |
| --- | --- | --- | --- | --- | --- | --- | --- | --- |
| VASP | r2scan+rvv10 (spin) | 500 | Si4Se8 | 28.550 | 8 | −154.07810 |  | 0.0555 |
| VASP | r2scan+rvv10 | 600 | Si4Se8 | 26.765 | 6 | −154.13678 | 0.025 | 0.0063 |
| VASP | r2scan+rvv10 | 600 | Si4Se8 | 26.777 | 6 | −154.13682 | −0.002 | 0.0020 |
| VASP | r2scan+rvv10 | 600 | Si4Se8 | 26.777 | 24 | −154.15524 | 0.006 | 0.0140 |
| VASP | r2scan+rvv10 (spin) | 500 | Ti1Se2 | 23.178 | 12 | −47.06213 |  | 0.1038 |
| VASP | r2scan+rvv10 | 600 | Ti1Se2 | 22.081 | 24 | −47.12105 | −0.026 | 0.0028 |
| VASP | r2scan+rvv10 (spin) | 500 | Ti1Se2 | 22.081 | 50 | −47.12817 |  | 0.0395 |
| VASP | r2scan+rvv10 | 500 | Ti1Se2 | 22.081 | 50 | −47.12817 |  | 0.0394 |
| VASP | r2scan+rvv10 | 600 | Ti1Se2 | 22.081 | 202 | −47.13847 | 0.206 | 0.0522 |
| VASP | r2scan+rvv10 (spin) | 500 | Si4Pb8Se16 | 30.425 | 4 | −722.88004 |  | 0.0894 |
| VASP | r2scan+rvv10 | 600 | Si4Pb8Se16 | 28.580 | 4 | −723.08441 | 0.048 | 0.0083 |
| VASP | r2scan+rvv10 | 600 | Si4Pb8Se16 | 28.580 | 14 | −723.19399 | −0.008 | 0.0319 |
| VASP | r2scan+rvv10 (spin) | 500 | Si2Se4 | 31.674 | 8 | −76.92326 |  | 0.0597 |
| VASP | r2scan+rvv10 | 600 | Si2Se4 | 28.003 | 8 | −76.99636 | 0.027 | 0.0018 |
| VASP | r2scan+rvv10 | 600 | Si2Se4 | 28.027 | 8 | −76.99661 | 0.007 | 0.0023 |
| VASP | r2scan+rvv10 | 600 | Si2Se4 | 28.027 | 27 | −76.99295 | 0.039 | 0.0080 |
| VASP | r2scan+rvv10 (spin) | 500 | Pt1Se2 | 22.392 | 17 | −80.69981 |  | 0.0321 |
| VASP | r2scan+rvv10 | 600 | Pt1Se2 | 21.249 | 17 | −80.72597 | −0.067 | 0.0089 |
| VASP | r2scan+rvv10 | 600 | Pt1Se2 | 21.249 | 50 | −80.71910 | 0.050 | 0.0303 |
| VASP | r2scan+rvv10 (spin) | 500 | Pt1Se2 | 21.249 | 56 | −80.71168 |  | 0.0290 |
| VASP | r2scan+rvv10 | 500 | Pt1Se2 | 21.249 | 56 | −80.71168 |  | 0.0294 |
| VASP | r2scan+rvv10 | 600 | Pt1Se2 | 21.249 | 208 | −80.71868 | 0.052 | 0.0250 |
